# Optical properties: NiH2BrN, polymorph S4

The nominal charges in NiH2BrN are Ni +2, H +1, Br -1 and N -3.

Optical properties of NiH2BrN in polymorph S4
Structure: S4 (P-1), 20 atoms
Spins: parallel, the lowest order found in this cell; U − J: Ni 2.2 eV, as calculated in VASP for this composition, chosen within the range tried to match HSE06's moment
Method: independent electrons in r²SCAN+rVV10+U, shifted by 1.35 eV to HSE06's gap
Left out: excitons, local fields (not in the ±; a field response has them), transitions that need a phonon, spin–orbit coupling in the spectrum, bands over 27 eV up, transitions within an open shell


VASP, static dielectric tensor before the shift
     E(ev)        X           Y           Z          XY          YZ          ZX
    0.000000    4.292803    4.314270    4.276236    0.178372   -0.217209    0.052855

VASP, HSE06's levels at the band edges (eV)
 spin component 1
 k-point    12 :       0.5000    0.5000    0.5000
  band No.  band energies     occupation
     65       0.9901      1.00000
     66       1.2582      1.00000
     67       5.6778      0.00000
     68       5.7114      0.00000
 spin component 2
 k-point     8 :       0.2500    0.0000    0.5000
  band No.  band energies     occupation
     61       0.7917      1.00000
     62       1.0193      1.00000
     63       4.2888      0.00000
     64       4.4453      0.00000

Direct transitions in r²SCAN+rVV10+U, with oscillator strengths f along x, y, z
lowest: 1.929 eV at (-0.25, 0, 0.333) in spin 2, (Ni d 88%) → (Ni d 90%), f = 0.0001, 0.0056, 0.0125
lowest with f ≥ 0.05: 2.501 eV at Γ in spin 2, (Ni d 89%) → (Ni d 82% and Br p 11%), f = 0.0622, 0.0285, 0.0103

First and highest prominent peaks of the mean ε₂ below 13 eV
5.36 eV: 2.65, Ni d → Ni d 38% and Br p → Ni d 22%
6.94 eV: 4.89, Ni d → Ni d 20% and Br p → Ni d 18%
9.82 eV: 3.88

Gap within each spin, in r²SCAN+U and in HSE06, both at 500 eV on a 4×2×2 mesh plus the band edges' points, with no rVV10 (eV)
spin 1: 2.54, 4.22
spin 2: 1.70, 3.03
with every transition shifted by one spin's change, 1.68 eV: mean permittivity 3.68, mean index at 589 nm 1.963

Colour of daylight after 10 µm (CIELAB)
after the shift: L* 100, a* 0, b* 0
with no shift: L* 20, a* 58, b* 34

Values (± is the change between k-meshes, and at least the last digit)
Gap in r²SCAN+rVV10+U (eV): 1.69
Gap in HSE06 (eV): 3.03 ± 0.01
Least direct gap after the shift (eV): 3.27 ± 0.01
Gap in HSE06 with r²SCAN+U's spin–orbit change (eV): 3.02 ± 0.01
Mean electronic permittivity after the shift: 3.78 ± 0.01
Most that the missing bands could add to it, by the sum rule: 0.45
Mean permittivity with no shift: 4.29
Mean index at 589 nm: 1.996 ± 0.001
Birefringence at 589 nm without local fields: 0.126 ± 0.001
Abbe number: 23 ± 1
Energy at which absorption first reaches 1 per µm (eV): 3.30 ± 0.01
Absorption 0.5 eV above the least direct gap (1/µm): 1.2 ± 0.2
Ideal solar efficiency of a 500 nm film (%): 1.5 ± 0.1
Solar limit of a perfect absorber with the same gap (%): 4.3 ± 0.1



Wall time and hardware
r²SCAN+rVV10+U, self-consistent (for the spectrum), in VASP at 600 eV, 20 atoms of S4 (P-1), 28 k-points, 84 bands: 607 s on 16 CPU cores (AMD EPYC)
r²SCAN+rVV10+U, dielectric function at the held density (for the spectrum), in VASP at 600 eV, 20 atoms of S4 (P-1), 20 k-points, 152 bands: 309 s on 16 CPU cores (AMD EPYC)
r²SCAN+rVV10+U, dielectric function at the held density (for the spectrum), in VASP at 600 eV, 20 atoms of S4 (P-1), 50 k-points, 160 bands: 796 s on 16 CPU cores (AMD EPYC)
r²SCAN+rVV10+U, dipoles at single k-points at the held density (for the spectrum), in VASP at 600 eV, 20 atoms of S4 (P-1), 4 k-points, 96 bands: 65 s on 16 CPU cores (AMD EPYC)
r²SCAN+U, self-consistent (for HSE06's gap), in VASP at 500 eV, 20 atoms of S4 (P-1), 12 k-points, 84 bands: 163 s on 16 CPU cores (AMD EPYC)
r²SCAN+U, continued with the band edges' points (for HSE06's gap), in VASP at 500 eV, 20 atoms of S4 (P-1), 13 k-points, 84 bands: 102 s on 16 CPU cores (AMD EPYC)
HSE06, self-consistent from converged r²SCAN+U orbitals (for HSE06's gap), in VASP at 500 eV, 20 atoms of S4 (P-1), 13 k-points, 74 bands: 2288 s on 16 CPU cores (AMD EPYC)
r²SCAN+U, self-consistent (for the error bar of HSE06's gap), in VASP at 500 eV, 20 atoms of S4 (P-1), 4 k-points, 84 bands: 492 s on 16 CPU cores (Intel(R) Xeon(R) Processor)
r²SCAN+U, continued with the band edges' points (for the error bar of HSE06's gap), in VASP at 500 eV, 20 atoms of S4 (P-1), 6 k-points, 84 bands: 207 s on 16 CPU cores (Intel(R) Xeon(R) Processor)
HSE06, self-consistent from converged r²SCAN+U orbitals (for the error bar of HSE06's gap), in VASP at 500 eV, 20 atoms of S4 (P-1), 6 k-points, 80 bands: 784 s on 16 CPU cores (Intel(R) Xeon(R) Processor)
r²SCAN+U, self-consistent (for the spin–orbit change), in VASP at 500 eV, 20 atoms of S4 (P-1), 8 k-points, 84 bands: 108 s on 16 CPU cores (Intel(R) Xeon(R) Processor)
r²SCAN+U, continued with the band edges' points (for the spin–orbit change), in VASP at 500 eV, 20 atoms of S4 (P-1), 10 k-points, 84 bands: 68 s on 16 CPU cores (Intel(R) Xeon(R) Processor)
Rough PBE+U steps, only to start the orbitals of spinors (for the spin–orbit change), in VASP at 500 eV, 20 atoms of S4 (P-1), 12 k-points, 168 bands: 80 s on 16 CPU cores (Intel(R) Xeon(R) Processor)
r²SCAN+U with spin–orbit coupling, self-consistent (for the spin–orbit change), in VASP at 500 eV, 20 atoms of S4 (P-1), 12 k-points, 168 bands: 699 s on 16 CPU cores (Intel(R) Xeon(R) Processor)
r²SCAN+U with spin–orbit coupling, continued with the band edges' points (for the spin–orbit change), in VASP at 500 eV, 20 atoms of S4 (P-1), 14 k-points, 168 bands: 185 s on 16 CPU cores (Intel(R) Xeon(R) Processor)

Further known sources of error: the limited number of empty bands.
